# Phonons of S2 in DFT: VBSO3

Calculated with VASP (r²SCAN+rVV10) and phonopy.

## The displacements

| Run | Atom | Displacement (Å) | Energy above the undisplaced cell (meV) | Restoring force over displacement (eV/Å²) | Electronic steps |
| --- | --- | --- | --- | --- | --- |
| 1 | B 1 | 0.0108 0.0168 −0.0000 | 9.68 | 48.252 | 32 |
| 2 | B 1 | −0.0040 −0.0016 0.0195 | 4.00 | 19.704 | 32 |
| 3 | B 1 | 0.0161 −0.0119 0.0001 | 7.82 | 38.474 | 32 |
| 4 | B 3 | 0.0108 0.0168 −0.0000 | 7.72 | 39.760 | 32 |
| 5 | B 3 | −0.0040 −0.0016 0.0195 | 3.14 | 15.913 | 32 |
| 6 | B 3 | 0.0161 −0.0119 0.0001 | 9.72 | 47.979 | 31 |
| 7 | O 9 | 0.0108 0.0168 −0.0000 | 7.63 | 38.282 | 32 |
| 8 | O 9 | −0.0040 −0.0016 0.0195 | 1.24 | 6.781 | 32 |
| 9 | O 9 | 0.0161 −0.0119 0.0001 | 3.70 | 18.099 | 31 |
| 10 | O 11 | 0.0108 0.0168 −0.0000 | 5.29 | 26.309 | 32 |
| 11 | O 11 | −0.0040 −0.0016 0.0195 | 2.15 | 10.755 | 32 |
| 12 | O 11 | 0.0161 −0.0119 0.0001 | 3.06 | 14.520 | 32 |
| 13 | O 15 | 0.0108 0.0168 −0.0000 | 2.79 | 12.405 | 31 |
| 14 | O 15 | −0.0040 −0.0016 0.0195 | 0.90 | 6.076 | 31 |
| 15 | O 15 | 0.0161 −0.0119 0.0001 | 1.17 | 6.896 | 32 |
| 16 | O 19 | 0.0108 0.0168 −0.0000 | 9.48 | 47.774 | 31 |
| 17 | O 19 | −0.0040 −0.0016 0.0195 | 1.41 | 7.560 | 32 |
| 18 | O 19 | 0.0161 −0.0119 0.0001 | 6.84 | 33.570 | 31 |
| 19 | O 21 | 0.0108 0.0168 −0.0000 | 2.51 | 12.877 | 32 |
| 20 | O 21 | −0.0040 −0.0016 0.0195 | 3.05 | 14.654 | 32 |
| 21 | O 21 | 0.0161 −0.0119 0.0001 | 6.66 | 33.525 | 31 |
| 22 | O 23 | 0.0108 0.0168 −0.0000 | 2.65 | 13.308 | 32 |
| 23 | O 23 | −0.0040 −0.0016 0.0195 | 1.46 | 7.443 | 31 |
| 24 | O 23 | 0.0161 −0.0119 0.0001 | 8.42 | 42.534 | 32 |
| 25 | S 33 | 0.0108 0.0168 −0.0000 | 2.83 | 16.811 | 31 |
| 26 | S 33 | −0.0040 −0.0016 0.0195 | 2.73 | 13.796 | 31 |
| 27 | S 33 | 0.0161 −0.0119 0.0001 | 1.28 | 4.181 | 31 |
| 28 | S 35 | 0.0108 0.0168 −0.0000 | 3.43 | 17.032 | 32 |
| 29 | S 35 | −0.0040 −0.0016 0.0195 | 3.06 | 14.369 | 32 |
| 30 | S 35 | 0.0161 −0.0119 0.0001 | 1.25 | 4.659 | 32 |
| 31 | V 41 | 0.0108 0.0168 −0.0000 | 3.87 | 19.579 | 31 |
| 32 | V 41 | −0.0040 −0.0016 0.0195 | 3.14 | 16.962 | 32 |
| 33 | V 41 | 0.0161 −0.0119 0.0001 | 4.72 | 22.680 | 32 |
| 34 | V 43 | 0.0108 0.0168 −0.0000 | 4.29 | 23.047 | 32 |
| 35 | V 43 | −0.0040 −0.0016 0.0195 | 3.90 | 17.158 | 31 |
| 36 | V 43 | 0.0161 −0.0119 0.0001 | 5.27 | 23.708 | 31 |
| 37 | B 1 | −0.0108 −0.0168 0.0000 | 9.35 | 46.977 | 32 |
| 38 | B 1 | 0.0040 0.0016 −0.0195 | 3.88 | 19.699 | 32 |
| 39 | B 1 | −0.0161 0.0119 −0.0001 | 7.96 | 40.392 | 31 |
| 40 | B 3 | −0.0108 −0.0168 0.0000 | 8.14 | 39.511 | 32 |
| 41 | B 3 | 0.0040 0.0016 −0.0195 | 3.20 | 15.766 | 31 |
| 42 | B 3 | −0.0161 0.0119 −0.0001 | 10.09 | 51.116 | 31 |
| 43 | O 9 | −0.0108 −0.0168 0.0000 | 7.07 | 35.298 | 31 |
| 44 | O 9 | 0.0040 0.0016 −0.0195 | 1.46 | 6.694 | 32 |
| 45 | O 9 | −0.0161 0.0119 −0.0001 | 3.62 | 18.482 | 31 |
| 46 | O 11 | −0.0108 −0.0168 0.0000 | 5.57 | 28.065 | 32 |
| 47 | O 11 | 0.0040 0.0016 −0.0195 | 2.04 | 10.195 | 32 |
| 48 | O 11 | −0.0161 0.0119 −0.0001 | 2.73 | 14.423 | 31 |
| 49 | O 15 | −0.0108 −0.0168 0.0000 | 2.48 | 13.966 | 31 |
| 50 | O 15 | 0.0040 0.0016 −0.0195 | 1.55 | 6.177 | 31 |
| 51 | O 15 | −0.0161 0.0119 −0.0001 | 1.52 | 6.499 | 31 |
| 52 | O 19 | −0.0108 −0.0168 0.0000 | 9.56 | 47.547 | 32 |
| 53 | O 19 | 0.0040 0.0016 −0.0195 | 1.54 | 7.353 | 32 |
| 54 | O 19 | −0.0161 0.0119 −0.0001 | 6.45 | 32.863 | 32 |
| 55 | O 21 | −0.0108 −0.0168 0.0000 | 2.68 | 13.053 | 31 |
| 56 | O 21 | 0.0040 0.0016 −0.0195 | 2.97 | 15.464 | 31 |
| 57 | O 21 | −0.0161 0.0119 −0.0001 | 6.35 | 31.538 | 32 |
| 58 | O 23 | −0.0108 −0.0168 0.0000 | 2.62 | 13.027 | 31 |
| 59 | O 23 | 0.0040 0.0016 −0.0195 | 1.47 | 7.162 | 32 |
| 60 | O 23 | −0.0161 0.0119 −0.0001 | 9.36 | 46.388 | 30 |
| 61 | S 33 | −0.0108 −0.0168 0.0000 | 4.12 | 17.996 | 31 |
| 62 | S 33 | 0.0040 0.0016 −0.0195 | 2.75 | 13.621 | 31 |
| 63 | S 33 | −0.0161 0.0119 −0.0001 | 0.36 | 4.064 | 31 |
| 64 | S 35 | −0.0108 −0.0168 0.0000 | 3.61 | 18.143 | 32 |
| 65 | S 35 | 0.0040 0.0016 −0.0195 | 2.68 | 14.313 | 31 |
| 66 | S 35 | −0.0161 0.0119 −0.0001 | 0.61 | 4.666 | 32 |
| 67 | V 41 | −0.0108 −0.0168 0.0000 | 4.01 | 19.733 | 31 |
| 68 | V 41 | 0.0040 0.0016 −0.0195 | 3.73 | 17.380 | 31 |
| 69 | V 41 | −0.0161 0.0119 −0.0001 | 4.51 | 23.554 | 32 |
| 70 | V 43 | −0.0108 −0.0168 0.0000 | 4.55 | 21.102 | 32 |
| 71 | V 43 | 0.0040 0.0016 −0.0195 | 2.89 | 16.803 | 31 |
| 72 | V 43 | −0.0161 0.0119 −0.0001 | 4.27 | 24.038 | 31 |

## The run that the report quotes

```
DAV:  25    -0.488164159192E+03   -0.12921E-03   -0.59646E-04 13208   0.115E-01    0.504E-02
DAV:  26    -0.488164234834E+03   -0.75642E-04   -0.41247E-04 12600   0.992E-02    0.389E-02
DAV:  27    -0.488164283850E+03   -0.49015E-04   -0.31295E-04 10392   0.829E-02    0.296E-02
DAV:  28    -0.488164305970E+03   -0.22121E-04   -0.34146E-04 11808   0.886E-02    0.189E-02
DAV:  29    -0.488164315336E+03   -0.93659E-05   -0.14317E-04 11848   0.606E-02    0.112E-02
DAV:  30    -0.488164319733E+03   -0.43962E-05   -0.11901E-05  8272   0.301E-02    0.596E-03
DAV:  31    -0.488164319665E+03    0.67321E-07   -0.13771E-05  5848   0.236E-02
   1 F= -.48816432E+03 E0= -.48816432E+03  d E =-.112517E-10  mag=    11.9999
```

```
  FREE ENERGIE OF THE ION-ELECTRON SYSTEM (eV)
  ---------------------------------------------------
  free  energy   TOTEN  =      -488.16431967 eV

  energy  without entropy=     -488.16431967  energy(sigma->0) =     -488.16431967
 POSITION                                       TOTAL-FORCE (eV/Angst)
 -----------------------------------------------------------------------------------
      4.00535      4.41533      1.20812         0.008149      0.391298     -0.124366
      6.13904     -1.56654      1.24464        -0.003507     -0.005427     -0.003548
      6.12134     -2.42576      6.75362         0.008148      0.009859      0.004883
      3.98765      3.55611      6.71710         0.001746      0.010439      0.007335
      6.26598     -5.06386      7.04388         0.005901     -0.000283      0.005043
      4.13229      0.91801      7.00737         0.006386      0.003209      0.001333
      4.14999      1.77722      1.49839        -0.006255      0.341048      0.023998
      6.28368     -4.20465      1.53490        -0.000314     -0.015885     -0.001926
      3.04821      0.11084      6.79112        -0.005030     -0.001808      0.005954
      9.02775      0.12090      6.81360        -0.006825     -0.000898      0.001967
      7.16748     -1.65779      7.30860        -0.008783      0.005517     -0.003856
      1.18794     -1.66786      7.28612        -0.002085      0.007692      0.000685
      7.22312     -0.75937      1.46088        -0.000341      0.007525     -0.002529
      1.24358     -0.76944      1.43840         0.100327      0.168095     -0.017204
      1.10663      2.23016      6.86572         0.002628     -0.009432      0.016636
      3.24031     -3.75171      6.90224         0.000717     -0.016272      0.016678
      3.10385      1.00926      0.94340         0.065791      0.125012      0.049162
      9.08339      1.01933      0.96588        -0.002698     -0.002659      0.001342
      4.02528      3.13837      1.61994        -0.011854     -1.124403      0.125271
      6.14817     -2.86033      1.65649        -0.005830      0.011189      0.003188
     11.01598     -1.08176      0.59526        -0.071997      0.047751     -0.055551
      5.03643     -1.09183      0.57279        -0.000674      0.005581     -0.003097
      7.40087     -4.80617      1.96146         0.006307     -0.001181      0.003155
      5.26719      1.17570      1.92495        -0.093816      0.062562     -0.007330
     -0.74465      0.43323      7.65674         0.000401     -0.000794      0.000907
      5.23490      0.44329      7.67922        -0.003508     -0.003107      0.004182
      9.16471     -2.87869      1.38628         0.005108      0.003818     -0.013597
      7.03102      3.10318      1.34977         0.004500      0.011606     -0.014519
      2.87046      4.15763      6.29055        -0.009855      0.006991     -0.004729
      5.00414     -1.82424      6.32706        -0.011575      0.007380     -0.003953
      6.25685     -3.77008      6.63203         0.004721     -0.005320     -0.004998
      4.12316      2.21179      6.59552         0.006282     -0.008202     -0.005093
      1.88595      1.32591      3.79670        -0.002757      0.037125      0.004517
      7.86549      1.33598      3.81918        -0.001723      0.035482      0.001701
      9.64164     -0.76910      3.53630        -0.013897      0.009231     -0.011306
      3.66209     -0.77917      3.51382        -0.012957      0.007666     -0.011289
      8.38538     -1.97444      4.45531         0.001502     -0.034408     -0.005100
      2.40584     -1.98451      4.43283         0.001763     -0.034330     -0.003508
      0.62969      0.12056      4.71571         0.014383     -0.009118      0.012618
      6.60924      0.13063      4.73819         0.011655     -0.009842      0.013079
      1.07510      1.27817      1.49055        -0.024060     -0.021560      0.019273
      7.05465      1.28824      1.51303         0.038429      0.010707      0.008641
      1.10196      0.53180      7.05373        -0.021439      0.021701     -0.045473
      7.08151      0.54187      7.07621        -0.010860      0.022799     -0.025279
      9.19623     -1.92671      6.76145         0.007907     -0.007647      0.004695
      3.21668     -1.93678      6.73898         0.006172     -0.007271     -0.016912
      9.16937     -1.18033      1.19827         0.042117     -0.013302      0.017467
      3.18982     -1.19040      1.17579        -0.018404     -0.038137      0.031451
 -----------------------------------------------------------------------------------
    total drift:                               -0.000633      0.000732      0.000231
```

## Frequencies at the wave vectors that the supercell holds, in THz

(0.500, 0.500, 0.000): 2.48 2.87 2.92 3.16 3.29 3.45 3.61 3.87 3.91 4.79 5.08 5.15 5.47 5.52 5.95 6.00 6.46 6.50 6.59 6.92 7.08 7.30 7.63 8.22 8.55 8.57 8.90 9.08 9.19 9.55 9.89 10.30 10.33 10.84 10.96 11.09 11.29 11.56 11.72 12.06 12.86 13.15 13.73 13.95 14.08 14.62 16.28 16.67 16.68 16.90 17.12 17.27 17.62 17.98 19.19 19.93 20.44 20.53 21.09 21.44 25.31 25.35 28.52 28.97 35.49 35.95 36.50 36.86 39.75 39.84 40.56 41.08
